# A search for the easiest sulfiding for S1: K3CrB2O6

Its self-consistent runs, the preliminary ones and those for corrections included. Energies and band edges depend on the cutoff and k-points, and different programs and functionals share no zero
| Program | Functional | Cutoff (eV) | Cell | Å³/atom | k-points | Energy (eV) | Pressure (GPa) | Largest force (eV/Å) |
| --- | --- | --- | --- | --- | --- | --- | --- | --- |
| VASP | r2scan+rvv10 (spin) | 500 | K6B6O12 | 14.205 | 6 | −221.92091 |  | 0.1234 |
| VASP | r2scan+rvv10 | 600 | K6B6O12 | 13.740 | 6 | −221.97151 | 0.033 | 0.0063 |
| VASP | r2scan+rvv10 | 600 | K6B6O12 | 13.740 | 14 | −221.97269 | 0.030 | 0.0065 |
| VASP | r2scan+rvv10 (spin) | 500 | K2Cr2O4 | 12.026 | 14 | −90.05021 |  | 0.0015 |
| VASP | r2scan+rvv10 (spin) | 600 | K2Cr2O4 | 11.861 | 10 | −90.08221 | −0.075 | 0.0049 |
| VASP | r2scan+rvv10 | 500 | K2Cr2O4 | 11.861 | 14 | −85.34917 |  | 0.1841 |
| VASP | r2scan+rvv10 (spin) | 500 | K2Cr2O4 | 11.861 | 14 | −90.05726 |  | 0.0080 |
| VASP | r2scan+rvv10 (spin) | 500 | K2Cr2O4 | 11.861 | 14 | −90.05810 |  | 0.0057 |
| VASP | r2scan+rvv10 (spin) | 500 | K4Cr4O8 | 11.861 | 16 | −180.15226 |  | 0.1152 |
| VASP | r2scan+rvv10 (spin) | 500 | K4Cr4O8 | 11.861 | 16 | −180.15258 |  | 0.1160 |
| VASP | r2scan+rvv10 (spin) | 600 | K4Cr4O8 | 11.800 | 8 | −180.22134 | −0.050 | 0.0036 |
| VASP | r2scan+rvv10 | 600 | S1H2 | 650.000 | 1 | −14.82476 | −0.001 | 0.0001 |
| VASP | r2scan+rvv10 | 600 | O1H2 | 650.000 | 1 | −15.06425 | −0.002 | 0.0013 |
| VASP | r2scan+rvv10 | 600 | O1H2 | 650.000 | 1 | −15.06426 | −0.002 | 0.0012 |
| VASP | r2scan+rvv10 (spin) | 500 | Cr4O6 | 9.773 | 13 | −125.14555 |  | 0.0436 |
| VASP | r2scan+rvv10 (spin) | 600 | Cr4O6 | 9.686 | 10 | −125.20748 | 0.102 | 0.0005 |
| VASP | r2scan+rvv10 | 500 | Cr4O6 | 9.686 | 13 | −117.00098 |  | 1.2994 |
| VASP | r2scan+rvv10 (spin) | 500 | Cr4O6 | 9.686 | 13 | −125.14691 |  | 0.0029 |
| VASP | r2scan+rvv10 (spin) | 500 | Cr4O6 | 9.686 | 13 | −125.13954 |  | 0.4577 |
| VASP | r2scan+rvv10 (spin) | 500 | Cr4O6 | 9.686 | 13 | −125.25606 |  | 0.2017 |
| VASP | r2scan+rvv10 (spin) | 500 | Cr4O6 | 9.686 | 13 | −125.39213 |  | 0.3998 |
| VASP | r2scan+rvv10 (spin) | 500 | Cr8O12 | 9.686 | 16 | −250.62409 |  | 0.5019 |
| VASP | r2scan+rvv10 (spin) | 600 | Cr4O6 | 9.569 | 10 | −125.51719 | 0.011 | 0.0075 |
| VASP | r2scan+rvv10 (spin) | 600 | Cr8O12 | 9.587 | 8 | −250.88161 | 0.010 | 0.0080 |
| VASP | r2scan+rvv10 (spin) | 500 | K2S1 | 33.554 | 8 | −27.95380 |  | 0.0000 |
| VASP | r2scan+rvv10 | 600 | K2S1 | 33.127 | 4 | −27.95543 | −0.007 | 0.0000 |
| VASP | r2scan+rvv10 | 600 | K2S1 | 33.127 | 16 | −27.95794 | 0.028 | 0.0000 |
| VASP | r2scan+rvv10 (spin) | 500 | K1Cr1S2 | 20.435 | 10 | −45.41287 |  | 0.0206 |
| VASP | r2scan+rvv10 (spin) | 600 | K1Cr1S2 | 20.107 | 8 | −45.44257 | −0.004 | 0.0004 |
| VASP | r2scan+rvv10 | 500 | K1Cr1S2 | 20.107 | 10 | −43.02244 |  | 0.3892 |
| VASP | r2scan+rvv10 (spin) | 500 | K1Cr1S2 | 20.107 | 10 | −45.41622 |  | 0.0181 |
| VASP | r2scan+rvv10 (spin) | 500 | K2Cr2S4 | 20.107 | 21 | −90.76475 |  | 0.1094 |
| VASP | r2scan+rvv10 (spin) | 500 | K1Cr1S2 | 20.107 | 20 | −45.42317 |  | 0.0161 |
| VASP | r2scan+rvv10 (spin) | 500 | K2Cr2S4 | 20.107 | 5 | −90.83294 |  | 0.0151 |
| VASP | r2scan+rvv10 (spin) | 500 | K2Cr2S4 | 20.107 | 13 | −90.76176 |  | 0.1099 |
| VASP | r2scan+rvv10 (spin) | 500 | K1Cr1S2 | 20.107 | 10 | −45.42244 |  | 0.0183 |
| VASP | r2scan+rvv10 (spin) | 500 | K4Cr4S8 | 20.107 | 5 | −181.67108 |  | 0.0158 |
| VASP | r2scan+rvv10 (spin) | 500 | K1Cr1S2 | 20.107 | 17 | −45.41765 |  | 0.0178 |
| VASP | r2scan+rvv10 (spin) | 600 | K1Cr1S2 | 20.107 | 35 | −45.44371 | 0.103 | 0.0087 |
